# Thermoelectric transport: Ga3CoCl6, polymorph S8

The nominal charges in Ga3CoCl6 are Ga +1, Co +3 and Cl -1.

Seebeck coefficient from the bands alone at 300 K, by net doping, for S8 with a gap of 2.47 eV, in μV/K (VASP, r²SCAN+U without spin–orbit coupling; BoltzTraP2; ± is the largest change with a tenth of the k-points left out)
| State | Carriers | 10¹⁸ per cm³ | 10¹⁹ | 10²⁰ | 10¹⁹, with the rate following the density of states |
| --- | --- | --- | --- | --- | --- |
| S8 | holes (too heavy for band transport) | +643 | +444 ± 1 | +244 | +406 |

Flat bands
The electrons of S8 have a mass over 30, so a band's Seebeck coefficient doesn't apply to them.

Spins
U − J is 2.4 eV on Co d, as fixed by matching HSE06's moment in this compound. The moments were started parallel, which needn't be the lowest order, and the cell ended with 6.0 μB. That state is kept at every temperature. That parts the two spins' edges by 6 meV for holes and 223 meV for electrons. Once heat disorders the moments both spins would count alike, which can double a band's effective density of states and add up to (k/e) ln 2 to the size of its Seebeck coefficient.

No power factor or zT
Neither is given for holes and electrons, since their scattering wasn't calculated.
